# Tests for magnetic moments: ErCrInO5

The nominal charges in ErCrInO5 are Er +3, Cr +6, In +1 and O -2.

Our DFT code, spin-polarised r²SCAN+U with U in eV of Er 4.0 (a trial value), polymorph S92, seeded moments: last state (some lines and columns)
Crystal: 64 atoms, lattice volume = 749.771 Å³
Starting moments: Σ|m| = 31.57 μB on 16 of 64 sites
SCF iter   1: dr2=1.94e3  M=0.162 μB ∫|m|=3.784 μB
SCF iter   2: dr2=1.32e4  M=16.058 μB ∫|m|=17.679 μB
SCF iter  19: F=-191549.532662 eV  dr2=1.05e0  M=28.048 μB ∫|m|=37.867 μB
SCF iter  36: F=-191550.563852 eV  dr2=1.03e-5  M=28.000 μB ∫|m|=38.066 μB
SCF converged after 36 iterations
Magnetization: 28.0000 μB (330.0000 up, 302.0000 down)
Absolute magnetization: 38.5875 μB (∫|ρ↑−ρ↓|, with the PAW one-centre terms)
E sigma→0 (E₀):  -191550.555710 eV

Our DFT code, spin-polarised r²SCAN+U with U in eV of Cr 4.88, Er 3.25 (matched to HSE06), polymorph S976, seeded moments: free atoms (some lines and columns)
Crystal: 32 atoms, lattice volume = 354.561 Å³
Starting moments: Σ|m| = 19.76 μB on 8 of 32 sites
SCF iter   1: F=-94977.892966 eV  dr2=8.09e2  M=2.675 μB ∫|m|=5.008 μB
SCF iter   2: F=-92216.151089 eV  dr2=3.07e3  M=24.023 μB ∫|m|=24.165 μB
SCF iter  22: F=-95759.457776 eV  dr2=2.26e0  M=20.000 μB ∫|m|=25.429 μB
SCF iter  43: F=-95761.683686 eV  dr2=4.46e-6  M=20.000 μB ∫|m|=24.199 μB
SCF converged after 43 iterations
Magnetization: 20.0000 μB (168.0000 up, 148.0000 down)
Absolute magnetization: 24.1878 μB (∫|ρ↑−ρ↓|, with the PAW one-centre terms)
E sigma→0 (E₀):  -95761.683686 eV

Our DFT code, spin-polarised r²SCAN+U with U in eV of Er 4.0 (a trial value), polymorph F3 (state F3-1), seeded moments: free atoms (some lines and columns)
Crystal: 64 atoms, lattice volume = 747.469 Å³
Starting moments: Σ|m| = 24 μB on 8 of 64 sites
SCF iter   1: F=-189976.580289 eV  dr2=1.62e3  M=0.372 μB ∫|m|=1.934 μB
SCF iter   2: F=-181234.918746 eV  dr2=9.16e3  M=27.708 μB ∫|m|=29.423 μB
SCF iter  19: F=-187305.049354 eV  dr2=3.78e3  M=-5.907 μB ∫|m|=22.542 μB
SCF iter  37: F=-191551.853785 eV  dr2=7.66e-9  M=10.000 μB ∫|m|=40.283 μB
SCF converged after 37 iterations
Magnetization: 10.0000 μB (321.0000 up, 311.0000 down)
Absolute magnetization: 40.2698 μB (∫|ρ↑−ρ↓|, with the PAW one-centre terms)
E sigma→0 (E₀):  -191551.852169 eV

Our DFT code, spin-polarised r²SCAN+U with U in eV of Cr 5.24, Er 4.0 (a trial value), polymorph S442, seeded moments: free atoms (some lines and columns)
Crystal: 32 atoms, lattice volume = 377.169 Å³
Starting moments: Σ|m| = 20.04 μB on 10 of 32 sites
SCF iter   1: F=-94720.701841 eV  dr2=1.10e3  M=1.828 μB ∫|m|=4.263 μB
SCF iter   2: F=-94121.453929 eV  dr2=1.34e3  M=38.000 μB ∫|m|=38.062 μB
SCF iter  12: F=-95640.748420 eV  dr2=8.97e1  M=22.562 μB ∫|m|=25.293 μB
SCF iter  23: F=-95761.246692 eV  dr2=1.20e-6  M=20.000 μB ∫|m|=24.519 μB
SCF converged after 23 iterations
Magnetization: 20.0000 μB (168.0000 up, 148.0000 down)
Absolute magnetization: 24.5065 μB (∫|ρ↑−ρ↓|, with the PAW one-centre terms)
E sigma→0 (E₀):  -95761.245575 eV

Our DFT code, spin-polarised r²SCAN+U with U in eV of Cr 5.24, Er 4.0 (a trial value), polymorph S442, seeded moments: last state (some lines and columns)
Crystal: 32 atoms, lattice volume = 377.169 Å³
Starting moments: Σ|m| = 21.48 μB on 12 of 32 sites
SCF iter   1: dr2=1.10e3  M=0.754 μB ∫|m|=6.209 μB
SCF iter   2: dr2=8.59e2  M=36.136 μB ∫|m|=36.321 μB
SCF iter  14: F=-95761.177082 eV  dr2=1.41e-1  M=20.000 μB ∫|m|=24.444 μB
SCF iter  27: F=-95761.246619 eV  dr2=1.17e-5  M=20.000 μB ∫|m|=24.519 μB
SCF converged after 27 iterations
Magnetization: 20.0000 μB (168.0000 up, 148.0000 down)
Absolute magnetization: 24.5059 μB (∫|ρ↑−ρ↓|, with the PAW one-centre terms)
E sigma→0 (E₀):  -95761.245511 eV
